# Searches of neighbouring compositions: Ba4Ti3Si3

DFT here is VASP in r²SCAN+rVV10. “The potential” is a learned interatomic potential.

Ba3Ti2Si2, as DFT relaxed it:
P1; a 4.280, b 4.280, c 41.473, α 92.9, β 92.9, γ 90.0
Ba 0.297 0.291 0.272
Ba 0.751 0.744 0.182
Ba 0.178 0.171 0.034
Ba 0.386 0.376 0.445
Ba 0.960 0.949 0.593
Ba 0.839 0.831 0.355
Ba 0.052 0.046 0.782
Ba 0.626 0.620 0.931
Ba 0.505 0.497 0.688
Ti 0.715 0.208 0.108
Ti 0.215 0.708 0.108
Ti 0.923 0.412 0.519
Ti 0.423 0.912 0.519
Ti 0.589 0.083 0.856
Ti 0.089 0.583 0.856
Si 0.232 0.225 0.143
Si 0.698 0.691 0.074
Si 0.440 0.430 0.553
Si 0.905 0.895 0.484
Si 0.107 0.100 0.891
Si 0.572 0.566 0.822
Ba has 12 or 16 neighbours at 3.43–4.93 Å; Ti has 12 neighbours at 2.57–3.77 Å; Si has 8 neighbours at 2.57–3.46 Å.

The relaxation of Ba3Ti2Si2 on the coarser k-mesh, printed by the script:
step   energy/eV  volume/Å³  force/(eV/Å)  pressure/GPa  cycles
   1  -394.76672    722.281         0.271         0.069      25
   2  -394.79822    736.773        0.2891        -0.131      18
   3  -394.83789    747.773        0.1433        -0.071      18
   4  -394.85634    757.199          0.04        -0.026      17
   5  -394.86005    757.742        0.0259          0.03      16

VASP's OSZICAR for Ba3Ti2Si2, on the final 8×8×1 k-mesh:
       N       E                     dE             d eps       ncg     rms          rms(c)
DAV:   1    -0.197327439267E+04   -0.19733E+04   -0.96557E+03 14208   0.143E+02    0.406E+02
DAV:   2    -0.466134634264E+03    0.15071E+04   -0.58119E+03 15416   0.909E+02    0.131E+02
DAV:   3    -0.220643933863E+03    0.24549E+03   -0.29611E+03 15568   0.328E+02    0.155E+02
DAV:   4    -0.371755593308E+03   -0.15111E+03   -0.24937E+03 15520   0.338E+02    0.116E+02
DAV:   5    -0.417851206988E+03   -0.46096E+02   -0.86723E+02 15992   0.177E+02    0.905E+01
DAV:   6    -0.411256146724E+03    0.65951E+01   -0.28011E+02 15456   0.630E+01    0.784E+01
DAV:   7    -0.421643515335E+03   -0.10387E+02   -0.33403E+02 14592   0.117E+02    0.668E+01
DAV:   8    -0.413830762618E+03    0.78128E+01   -0.71669E+01 15600   0.360E+01    0.608E+01
DAV:   9    -0.415327586239E+03   -0.14968E+01   -0.37638E+01 14232   0.214E+01    0.582E+01
DAV:  10    -0.402603395128E+03    0.12724E+02   -0.44378E+01 14056   0.296E+01    0.412E+01
DAV:  11    -0.399603393958E+03    0.30000E+01   -0.22813E+01 14472   0.192E+01    0.291E+01
DAV:  12    -0.397831669367E+03    0.17717E+01   -0.10693E+01 14872   0.151E+01    0.220E+01
DAV:  13    -0.397957247015E+03   -0.12558E+00   -0.87012E+00 13832   0.122E+01    0.198E+01
DAV:  14    -0.396586031498E+03    0.13712E+01   -0.38306E+00 13936   0.829E+00    0.183E+01
DAV:  15    -0.395372810915E+03    0.12132E+01   -0.47202E+00 13744   0.679E+00    0.998E+00
DAV:  16    -0.395558861557E+03   -0.18605E+00   -0.10883E+00 14856   0.534E+00    0.984E+00
DAV:  17    -0.395067971717E+03    0.49089E+00   -0.13309E+00 13216   0.341E+00    0.581E+00
DAV:  18    -0.394958623222E+03    0.10935E+00   -0.61801E-01 14440   0.254E+00    0.378E+00
DAV:  19    -0.394975720358E+03   -0.17097E-01   -0.14316E-01 14296   0.172E+00    0.337E+00
DAV:  20    -0.394973452221E+03    0.22681E-02   -0.32362E-01 13728   0.140E+00    0.255E+00
DAV:  21    -0.394963769111E+03    0.96831E-02   -0.16638E-01 13800   0.147E+00    0.170E+00
DAV:  22    -0.394967237452E+03   -0.34683E-02   -0.12049E-01 13400   0.110E+00    0.130E+00
DAV:  23    -0.394962662266E+03    0.45752E-02   -0.35787E-02 14264   0.715E-01    0.103E+00
DAV:  24    -0.394960228445E+03    0.24338E-02   -0.84925E-03 13648   0.411E-01    0.871E-01
DAV:  25    -0.394957064364E+03    0.31641E-02   -0.63522E-03 14528   0.296E-01    0.583E-01
DAV:  26    -0.394957815460E+03   -0.75110E-03   -0.26683E-03 13736   0.230E-01    0.467E-01
DAV:  27    -0.394956881171E+03    0.93429E-03   -0.84203E-03 12992   0.232E-01    0.239E-01
DAV:  28    -0.394957289414E+03   -0.40824E-03   -0.27368E-03 13496   0.228E-01    0.138E-01
DAV:  29    -0.394957407708E+03   -0.11829E-03   -0.16809E-03 13888   0.188E-01    0.820E-02
DAV:  30    -0.394957432813E+03   -0.25105E-04   -0.30488E-04 13160   0.118E-01    0.670E-02
DAV:  31    -0.394957390944E+03    0.41869E-04   -0.16164E-04 10632   0.660E-02    0.410E-02
DAV:  32    -0.394957376922E+03    0.14022E-04   -0.86098E-05  9408   0.538E-02    0.121E-02
DAV:  33    -0.394957379529E+03   -0.26066E-05   -0.17739E-05  7616   0.381E-02
   1 F= -.39495738E+03 E0= -.39486716E+03  d E =-.180433E+00

BaTiSi, as DFT relaxed it:
P4/nmm (origin choice 1); a 4.283, b 4.283, c 10.376, α 90.0, β 90.0, γ 90.0
Ba 2c 0.500 0.000 0.703
Ti 2a 0.000 0.000 0.000
Si 2c 0.500 0.000 0.138
Ba has 12 neighbours at 3.45–4.28 Å; Ti has 12 neighbours at 2.58–3.76 Å; Si has 8 neighbours at 2.58–3.45 Å.

The relaxation of BaTiSi on the coarser k-mesh, printed by the script:
step   energy/eV  volume/Å³  force/(eV/Å)  pressure/GPa  cycles
   1  -104.34608    182.733        0.2804         0.309      12
   2  -104.36496    186.398        0.2917         0.043      12
   3  -104.38598    190.828        0.0696         0.136      14
   4  -104.38673    190.318        0.0079        -0.011      11

VASP's OSZICAR for BaTiSi, on the final 8×8×3 k-mesh:
       N       E                     dE             d eps       ncg     rms          rms(c)
DAV:   1    -0.107048767322E+03   -0.10705E+03   -0.15770E+01  3808   0.246E+01    0.883E+00
DAV:   2    -0.110166061494E+03   -0.31173E+01   -0.74691E+01  3888   0.430E+01    0.149E+01
DAV:   3    -0.104128011254E+03    0.60381E+01   -0.18375E+01  4352   0.477E+01    0.246E+00
DAV:   4    -0.104462016606E+03   -0.33401E+00   -0.14366E+00  4208   0.787E+00    0.156E+00
DAV:   5    -0.104437072267E+03    0.24944E-01   -0.11859E-01  4512   0.319E+00    0.107E+00
DAV:   6    -0.104440194108E+03   -0.31218E-02   -0.18982E-01  4080   0.354E+00    0.557E-01
DAV:   7    -0.104433382419E+03    0.68117E-02   -0.26896E-02  4296   0.189E+00    0.188E-01
DAV:   8    -0.104432096437E+03    0.12860E-02   -0.92879E-03  4288   0.662E-01    0.861E-02
DAV:   9    -0.104432041449E+03    0.54988E-04   -0.10997E-03  4448   0.247E-01    0.459E-02
DAV:  10    -0.104432065674E+03   -0.24225E-04   -0.20457E-04  4080   0.995E-02    0.126E-02
DAV:  11    -0.104432064258E+03    0.14168E-05   -0.12456E-05  3464   0.452E-02
   1 F= -.10443206E+03 E0= -.10441102E+03  d E =-.420898E-01

Ba4Ti4Si3, as DFT relaxed it:
P1; a 7.401, b 12.689, c 16.259, α 79.4, β 77.0, γ 89.9
Ba 0.124 0.878 0.737
Ba 0.361 0.658 0.253
Ba 0.360 0.992 0.253
Ba 0.222 0.642 0.996
Ba 0.884 0.827 0.238
Ba 0.122 0.544 0.737
Ba 0.634 0.706 0.754
Ba 0.723 0.892 0.993
Ba 0.598 0.378 0.736
Ba 0.836 0.157 0.252
Ba 0.838 0.492 0.252
Ba 0.238 0.143 0.995
Ba 0.326 0.330 0.235
Ba 0.599 0.043 0.736
Ba 0.076 0.209 0.751
Ba 0.737 0.394 0.993
Ti 0.446 0.751 0.567
Ti 0.817 0.875 0.563
Ti 0.817 0.630 0.563
Ti 0.016 0.784 0.425
Ti 0.645 0.663 0.424
Ti 0.646 0.905 0.425
Ti 0.226 0.934 0.495
Ti 0.225 0.601 0.495
Ti 0.943 0.252 0.563
Ti 0.314 0.373 0.564
Ti 0.314 0.131 0.564
Ti 0.513 0.285 0.422
Ti 0.142 0.161 0.426
Ti 0.143 0.406 0.426
Ti 0.734 0.435 0.493
Ti 0.734 0.101 0.493
Si 0.489 0.548 0.579
Si 0.489 0.948 0.579
Si 0.080 0.747 0.585
Si 0.974 0.987 0.403
Si 0.974 0.591 0.403
Si 0.378 0.788 0.408
Si 0.985 0.049 0.586
Si 0.985 0.444 0.585
Si 0.581 0.247 0.581
Si 0.470 0.488 0.410
Si 0.470 0.088 0.410
Si 0.879 0.289 0.404
Ba has 10 to 15 neighbours at 3.27–5.19 Å; Ti has 11 to 14 neighbours at 2.56–3.92 Å; Si has 8 neighbours at 2.56–3.32 Å.

The relaxation of Ba4Ti4Si3 on the coarser k-mesh, printed by the script:
step   energy/eV  volume/Å³  force/(eV/Å)  pressure/GPa  cycles
   1  -795.47923   1448.585        0.2178        -0.347      20
   2  -795.48075   1468.076        0.2378        -0.532      19
   3  -795.58436   1459.473        0.0733         0.017      18
   4  -795.59438   1461.022        0.0318         0.029      16

VASP's OSZICAR for Ba4Ti4Si3, on the final 5×3×2 k-mesh:
       N       E                     dE             d eps       ncg     rms          rms(c)
DAV:   1    -0.804846166304E+03   -0.80485E+03   -0.26505E+01 12808   0.274E+01    0.188E+01
DAV:   2    -0.849138827149E+03   -0.44293E+02   -0.15587E+02 14144   0.873E+01    0.347E+01
DAV:   3    -0.797580850042E+03    0.51558E+02   -0.49879E+01 14336   0.404E+01    0.139E+01
DAV:   4    -0.796496466458E+03    0.10844E+01   -0.11571E+01 14048   0.172E+01    0.870E+00
DAV:   5    -0.795878555463E+03    0.61791E+00   -0.33870E+00 14360   0.777E+00    0.627E+00
DAV:   6    -0.795710206811E+03    0.16835E+00   -0.39218E+00 13848   0.829E+00    0.384E+00
DAV:   7    -0.795830822508E+03   -0.12062E+00   -0.23231E+00 14304   0.696E+00    0.335E+00
DAV:   8    -0.795810609688E+03    0.20213E-01   -0.85114E-01 14144   0.522E+00    0.249E+00
DAV:   9    -0.795727541305E+03    0.83068E-01   -0.31843E-01 13896   0.342E+00    0.107E+00
DAV:  10    -0.795732193161E+03   -0.46519E-02   -0.18421E-01 13840   0.220E+00    0.766E-01
DAV:  11    -0.795728165196E+03    0.40280E-02   -0.70725E-02 13944   0.141E+00    0.572E-01
DAV:  12    -0.795724912985E+03    0.32522E-02   -0.25994E-02 13424   0.102E+00    0.233E-01
DAV:  13    -0.795725761234E+03   -0.84825E-03   -0.10713E-02 14328   0.588E-01    0.173E-01
DAV:  14    -0.795726172960E+03   -0.41173E-03   -0.40764E-03 13664   0.370E-01    0.170E-01
DAV:  15    -0.795726047835E+03    0.12513E-03   -0.16538E-03 13080   0.266E-01    0.109E-01
DAV:  16    -0.795726079016E+03   -0.31181E-04   -0.95272E-04 12040   0.162E-01    0.638E-02
DAV:  17    -0.795726114731E+03   -0.35716E-04   -0.54550E-04 11280   0.131E-01    0.367E-02
DAV:  18    -0.795726138355E+03   -0.23623E-04   -0.23900E-04  9888   0.989E-02    0.226E-02
DAV:  19    -0.795726150065E+03   -0.11710E-04   -0.10298E-04  7776   0.695E-02
   1 F= -.79572615E+03 E0= -.79560484E+03  d E =-.242628E+00

Ba4Ti3Si4, as DFT relaxed it:
Ibam; a 7.185, b 26.868, c 6.507, α 90.0, β 90.0, γ 90.0
Ba 8j 0.634 0.062 0.500
Ba 8j 0.685 0.200 0.000
Ti 8g 0.000 0.120 0.750
Ti 4a 0.000 0.000 0.750
Si 8j 0.311 0.326 0.500
Si 8j 0.838 0.060 0.000
Ba has 10 or 13 neighbours at 3.28–4.50 Å; Ti has 11 or 12 neighbours at 2.57–3.51 Å; Si has 8 neighbours at 2.57–3.69 Å.

The relaxation of Ba4Ti3Si4 on the coarser k-mesh, printed by the script:
step   energy/eV  volume/Å³  force/(eV/Å)  pressure/GPa  cycles
   1  -387.08303    624.794        0.2486         0.038      15
   2   -387.0694    637.373         0.234        -0.789      15
   3  -387.09737    627.375        0.1397         0.145      13
   4  -387.11369    629.454        0.0643         0.028      14
   5  -387.11857    628.149        0.0281        -0.013      11

VASP's OSZICAR for Ba4Ti3Si4, on the final 5×5×3 k-mesh:
       N       E                     dE             d eps       ncg     rms          rms(c)
DAV:   1    -0.387317640738E+03   -0.38732E+03   -0.80714E+00 13560   0.154E+01    0.556E+00
DAV:   2    -0.387409604346E+03   -0.91964E-01   -0.17262E+00 15936   0.104E+01    0.483E+00
DAV:   3    -0.387292007928E+03    0.11760E+00   -0.19071E+00 14720   0.863E+00    0.405E+00
DAV:   4    -0.387177068276E+03    0.11494E+00   -0.80316E-01 14848   0.458E+00    0.165E+00
DAV:   5    -0.387166341382E+03    0.10727E-01   -0.18834E-01 14960   0.294E+00    0.712E-01
DAV:   6    -0.387165633852E+03    0.70753E-03   -0.28625E-02 15368   0.133E+00    0.273E-01
DAV:   7    -0.387164769691E+03    0.86416E-03   -0.16828E-02 14656   0.653E-01    0.105E-01
DAV:   8    -0.387164654984E+03    0.11471E-03   -0.19872E-03 15376   0.364E-01    0.471E-02
DAV:   9    -0.387164685199E+03   -0.30216E-04   -0.48444E-04 12864   0.100E-01    0.281E-02
DAV:  10    -0.387164694213E+03   -0.90132E-05   -0.86212E-05  9864   0.727E-02    0.832E-03
DAV:  11    -0.387164697594E+03   -0.33814E-05   -0.30101E-05  8160   0.448E-02
   1 F= -.38716470E+03 E0= -.38711693E+03  d E =-.955327E-01

Ti5Si4, as DFT relaxed it:
P41212; a 6.671, b 6.671, c 12.135, α 90.0, β 90.0, γ 90.0
Ti 8b 0.996 0.149 0.622
Ti 8b 0.003 0.346 0.218
Ti 4a 0.171 0.171 0.000
Si 8b 0.045 0.301 0.813
Si 8b 0.294 0.357 0.673
Ti has 11 to 18 neighbours at 2.46–3.56 Å; Si has 9 neighbours at 2.41–2.86 Å.

The relaxation of Ti5Si4 on the coarser k-mesh, printed by the script:
step   energy/eV  volume/Å³  force/(eV/Å)  pressure/GPa  cycles
   1  -467.32137    544.248        0.1257        -1.082      14
   2  -467.34812    540.116        0.0105         0.075      15

VASP's OSZICAR for Ti5Si4, on the final 5×5×3 k-mesh:
       N       E                     dE             d eps       ncg     rms          rms(c)
DAV:   1    -0.467349151831E+03   -0.46735E+03   -0.75560E+00  7320   0.143E+01    0.689E+00
DAV:   2    -0.467383512937E+03   -0.34361E-01   -0.73311E-01  8192   0.776E+00    0.487E+00
DAV:   3    -0.467566731455E+03   -0.18322E+00   -0.10058E+00  8480   0.773E+00    0.342E+00
DAV:   4    -0.467358202135E+03    0.20853E+00   -0.55135E-01  8440   0.590E+00    0.496E-01
DAV:   5    -0.467386144033E+03   -0.27942E-01   -0.19619E-01  8376   0.169E+00    0.396E-01
DAV:   6    -0.467387505499E+03   -0.13615E-02   -0.39360E-02  8408   0.985E-01    0.284E-01
DAV:   7    -0.467387068236E+03    0.43726E-03   -0.76909E-03  8416   0.358E-01    0.183E-01
DAV:   8    -0.467386855729E+03    0.21251E-03   -0.25154E-03  7944   0.262E-01    0.685E-02
DAV:   9    -0.467387021027E+03   -0.16530E-03   -0.14670E-03  8176   0.218E-01    0.720E-02
DAV:  10    -0.467386951100E+03    0.69927E-04   -0.30688E-04  7032   0.146E-01    0.293E-02
DAV:  11    -0.467386948606E+03    0.24947E-05   -0.18180E-04  5448   0.710E-02    0.852E-03
DAV:  12    -0.467386955613E+03   -0.70070E-05   -0.70669E-05  5248   0.426E-02
   1 F= -.46738696E+03 E0= -.46733052E+03  d E =-.112878E+00

The lowest states of the two searches for Ba3Ti2Si2, in the potential:
group   atoms  Å³/atom  meV/atom
I4mm       21    34.39       0.0
I4/mmm      7    34.40       5.1
I4/mmm      7    34.45       5.1
C2/m       14    33.61      17.0
Pm         21    33.91      20.7
P21/m      14    32.47      24.5
Cm         21    33.67      32.8
P42/m      14    33.80      34.4
C2/m       14    34.03      39.0
Cm         14    34.97      45.7
Cm         28    35.53      54.9
P1         28    33.66      60.1

The lowest of them:
P1; a 4.285, b 4.286, c 39.440, α 93.1, β 93.1, γ 90.0
Ba 0.975 0.981 0.273
Ba 0.432 0.439 0.185
Ba 0.855 0.862 0.031
Ba 0.059 0.069 0.444
Ba 0.635 0.646 0.598
Ba 0.516 0.524 0.356
Ba 0.728 0.734 0.777
Ba 0.305 0.311 0.931
Ba 0.181 0.190 0.687
Ti 0.394 0.900 0.108
Ti 0.894 0.400 0.108
Ti 0.597 0.108 0.521
Ti 0.097 0.608 0.521
Ti 0.266 0.772 0.854
Ti 0.766 0.273 0.854
Si 0.912 0.919 0.146
Si 0.375 0.382 0.071
Si 0.116 0.126 0.558
Si 0.578 0.589 0.483
Si 0.785 0.791 0.891
Si 0.248 0.254 0.817
Ba has 12 or 16 neighbours at 3.40–4.95 Å; Ti has 12 neighbours at 2.59–3.73 Å; Si has 8 neighbours at 2.59–3.42 Å.

The lowest states of the two searches for BaTiSi, in the potential:
group   atoms  Å³/atom  meV/atom
P4/nmm      6    30.45       0.0
P4/nmm      6    30.46       0.0
P4/nmm      6    25.71      16.2
P4/nmm      6    25.71      16.2
P42/m      12    29.00      20.2
P21/m      18    28.48      22.4
P-1        18    25.61      25.7
P21/m      12    28.03      29.1
P21/m      12    28.04      29.1
C2/m       24    29.89      40.5
Cm         12    29.89      42.7
I4/mmm      6    28.46      63.8

The lowest of them:
P4/nmm (origin choice 1); a 4.270, b 4.270, c 10.024, α 90.0, β 90.0, γ 90.0
Ba 2c 0.500 0.000 0.695
Ti 2a 0.000 0.000 0.000
Si 2c 0.500 0.000 0.147
Ba has 16 neighbours at 3.41–4.94 Å; Ti has 12 neighbours at 2.60–3.73 Å; Si has 8 neighbours at 2.60–3.41 Å.

The lowest states of the two searches for Ba5Ti3Si4, in the potential:
group  atoms  Å³/atom  meV/atom
C2/m      12    30.01       0.0
Cm        24    33.76      10.4
Pm        48    30.90      13.1
C2/m      24    33.65      13.6
Cm        24    33.20      15.9
Cm        24    33.78      17.3
Cm        24    33.31      19.7
Cm        24    31.00      20.8
P1        24    31.24      31.9
Cm        24    32.22      32.5
Imm2      24    32.06      36.1
P1        48    31.24      40.3

The lowest of them:
C2/m; a 17.882, b 4.487, c 10.802, α 90.0, β 123.8, γ 90.0
Ba 4i 0.853 0.000 0.091
Ba 4i 0.747 0.000 0.344
Ba 2b 0.000 0.500 0.000
Ti 2c 0.000 0.000 0.500
Ti 4i 0.957 0.500 0.616
Si 4i 0.926 0.000 0.696
Si 4i 0.115 0.500 0.664
Ba has 10 to 15 neighbours at 3.27–4.58 Å; Ti has 12 neighbours at 2.55–3.94 Å; Si has 8 or 9 neighbours at 2.55–3.65 Å.

The lowest states of the two searches for Ba5Ti4Si3, in the potential:
group  atoms  Å³/atom  meV/atom
P1        24    33.53       0.0
Cm        24    33.58       0.2
P1        36    33.80       0.4
P1        36    33.92       0.5
P3        36    33.97       1.3
P3        36    34.02       2.1
Cm        24    33.50       4.0
P1        24    32.78       6.3
Cm        24    33.87       8.0
P1        24    33.40      12.0
P1        36    34.02      14.2
P1        36    32.95      20.3

The lowest of them:
P1; a 4.527, b 12.348, c 14.907, α 81.0, β 82.4, γ 79.6
Ba 0.504 0.304 0.254
Ba 0.317 0.673 0.288
Ba 0.997 0.794 0.708
Ba 0.574 0.489 0.849
Ba 0.146 0.223 0.991
Ba 0.954 0.548 0.100
Ba 0.347 0.849 0.989
Ba 0.652 0.861 0.464
Ba 0.805 0.111 0.786
Ba 0.652 0.003 0.212
Ti 0.913 0.286 0.458
Ti 0.730 0.376 0.623
Ti 0.360 0.426 0.472
Ti 0.329 0.238 0.602
Ti 0.473 0.137 0.452
Ti 0.804 0.555 0.486
Ti 0.148 0.503 0.642
Ti 0.938 0.088 0.562
Si 0.203 0.326 0.757
Si 0.890 0.469 0.338
Si 0.441 0.016 0.629
Si 0.261 0.655 0.504
Si 0.029 0.095 0.377
Si 0.579 0.609 0.646
Ba has 6 to 16 neighbours at 3.16–5.08 Å; Ti has 8 to 11 neighbours at 2.54–3.82 Å; Si has 7 to 9 neighbours at 2.54–3.64 Å.

The lowest states of the two searches for Ba4Ti3Si4, in the potential:
group    atoms  Å³/atom  meV/atom
Ibam        22    28.40       0.0
Ibam        22    28.40       0.0
C2/m        11    29.95      27.7
P1          44    28.71      36.3
P1          44    28.50      38.0
C2/m        11    28.80      39.3
P42/mnm     22    29.62      40.7
P1          22    27.51      46.6
P2/m        22    28.22      50.9
Amm2        11    30.09      51.1
P1          44    27.28      57.6
C2/m        22    28.25      59.2

The lowest of them:
Ibam; a 7.182, b 26.748, c 6.504, α 90.0, β 90.0, γ 90.0
Ba 8j 0.636 0.062 0.500
Ba 8j 0.683 0.199 0.000
Ti 8g 0.000 0.120 0.750
Ti 4a 0.000 0.000 0.750
Si 8j 0.310 0.325 0.500
Si 8j 0.833 0.060 0.000
Ba has 10 or 13 neighbours at 3.27–4.50 Å; Ti has 11 or 12 neighbours at 2.58–3.50 Å; Si has 8 neighbours at 2.58–3.70 Å.

The lowest states of the two searches for Ba4Ti4Si3, in the potential:
group  atoms  Å³/atom  meV/atom
P-1       44    32.92       0.0
P1        44    32.81      20.1
P1        44    32.84      23.1
P1        44    31.00      39.3
P1        44    32.77      41.8
P1        44    30.23      42.6
P1        44    30.57      65.1
P1        44    31.01      66.3
P1        44    31.23      68.5
P1        44    30.83      69.4
P1        44    30.36      70.6
P1        44    30.68      70.9

The lowest of them:
P1; a 7.422, b 12.767, c 15.989, α 79.5, β 76.7, γ 90.0
Ba 0.121 0.879 0.740
Ba 0.364 0.658 0.249
Ba 0.362 0.990 0.250
Ba 0.212 0.643 0.997
Ba 0.891 0.828 0.227
Ba 0.119 0.545 0.740
Ba 0.626 0.706 0.762
Ba 0.712 0.890 0.991
Ba 0.595 0.378 0.740
Ba 0.838 0.157 0.248
Ba 0.840 0.491 0.249
Ba 0.246 0.147 0.998
Ba 0.333 0.330 0.226
Ba 0.597 0.046 0.739
Ba 0.068 0.207 0.762
Ba 0.746 0.394 0.991
Ti 0.446 0.751 0.568
Ti 0.817 0.875 0.565
Ti 0.818 0.628 0.564
Ti 0.015 0.784 0.424
Ti 0.644 0.662 0.423
Ti 0.644 0.906 0.422
Ti 0.226 0.934 0.495
Ti 0.226 0.600 0.495
Ti 0.944 0.252 0.565
Ti 0.315 0.373 0.566
Ti 0.315 0.130 0.566
Ti 0.513 0.284 0.421
Ti 0.142 0.160 0.424
Ti 0.142 0.407 0.424
Ti 0.733 0.435 0.493
Ti 0.733 0.101 0.493
Si 0.489 0.549 0.582
Si 0.489 0.947 0.581
Si 0.079 0.747 0.586
Si 0.974 0.986 0.402
Si 0.975 0.592 0.401
Si 0.378 0.788 0.407
Si 0.985 0.049 0.587
Si 0.985 0.444 0.587
Si 0.582 0.248 0.582
Si 0.471 0.487 0.407
Si 0.471 0.088 0.408
Si 0.880 0.289 0.403
Ba has 9 to 15 neighbours at 3.27–4.90 Å; Ti has 12 to 14 neighbours at 2.57–3.93 Å; Si has 8 neighbours at 2.57–3.32 Å.
